# Tests for magnetic moments: MgCu2Se3O8

The nominal charges in MgCu2Se3O8 are Mg +2, Cu +1, Se +4 and O -2.

Our DFT code, spin-polarised r²SCAN, polymorph S1, seeded moments: parallel (some lines and columns)
Crystal: 56 atoms, lattice volume = 761.870 Å³
Starting moments: Σ|m| = 56 μB on 56 of 56 sites
SCF iter   1: F=-144507.186447 eV  dr2=2.51e2  M=0.000 μB ∫|m|=7.841 μB
SCF iter   2: F=-144625.914513 eV  dr2=6.95e1  M=0.000 μB ∫|m|=6.074 μB
SCF iter  12: F=-144662.041024 eV  dr2=1.93e-4  M=0.000 μB ∫|m|=0.151 μB
SCF iter  23: F=-144662.041566 eV  dr2=5.56e-11  M=0.000 μB ∫|m|=0.000 μB
SCF converged after 23 iterations
Magnetization: 0.0000 μB (288.0000 up, 288.0000 down)
Absolute magnetization: 0.0001 μB (∫|ρ↑−ρ↓|, with the PAW one-centre terms)
E sigma→0 (E₀):  -144662.041566 eV

Our DFT code, spin-polarised r²SCAN, polymorph S1, seeded moments: opposed 1 (some lines and columns)
Crystal: 56 atoms, lattice volume = 761.870 Å³
Starting moments: Σ|m| = 56 μB on 56 of 56 sites
SCF iter   1: F=-144506.479197 eV  dr2=2.50e2  M=0.000 μB ∫|m|=9.016 μB
SCF iter   2: F=-144625.235128 eV  dr2=6.94e1  M=0.000 μB ∫|m|=7.485 μB
SCF iter  12: F=-144662.040942 eV  dr2=3.81e-4  M=0.000 μB ∫|m|=0.126 μB
SCF iter  23: F=-144662.041566 eV  dr2=3.39e-10  M=0.000 μB ∫|m|=0.000 μB
SCF converged after 23 iterations
Magnetization: 0.0000 μB (288.0000 up, 288.0000 down)
Absolute magnetization: 0.0001 μB (∫|ρ↑−ρ↓|, with the PAW one-centre terms)
E sigma→0 (E₀):  -144662.041566 eV

Our DFT code, spin-polarised r²SCAN, polymorph S1, seeded moments: opposed 2 (some lines and columns)
Crystal: 56 atoms, lattice volume = 761.870 Å³
Starting moments: Σ|m| = 56 μB on 56 of 56 sites
SCF iter   1: F=-144506.568939 eV  dr2=2.50e2  M=0.000 μB ∫|m|=8.811 μB
SCF iter   2: F=-144625.361090 eV  dr2=6.93e1  M=0.000 μB ∫|m|=7.358 μB
SCF iter  12: F=-144662.040895 eV  dr2=3.92e-4  M=0.000 μB ∫|m|=0.136 μB
SCF iter  23: F=-144662.041566 eV  dr2=2.67e-10  M=0.000 μB ∫|m|=0.000 μB
SCF converged after 23 iterations
Magnetization: 0.0000 μB (288.0000 up, 288.0000 down)
Absolute magnetization: 0.0001 μB (∫|ρ↑−ρ↓|, with the PAW one-centre terms)
E sigma→0 (E₀):  -144662.041566 eV

Our DFT code, spin-polarised r²SCAN+U with U in eV of Cu 3.55, polymorph S817, seeded moments: free atoms (some lines and columns)
Crystal: 14 atoms, lattice volume = 210.979 Å³
Starting moments: Σ|m| = 0.86 μB on 2 of 14 sites
SCF iter   1: F=-36120.676520 eV  dr2=6.60e1  M=0.000 μB ∫|m|=0.067 μB
SCF iter   2: F=-36156.988593 eV  dr2=1.32e1  M=0.000 μB ∫|m|=0.140 μB
SCF iter  14: F=-36164.108457 eV  dr2=4.61e-3  M=0.001 μB ∫|m|=0.043 μB
SCF iter  27: F=-36164.110615 eV  dr2=1.33e-9  M=0.000 μB ∫|m|=0.000 μB
SCF converged after 27 iterations
Magnetization: 0.0000 μB (72.0000 up, 72.0000 down)
Absolute magnetization: 0.0000 μB (∫|ρ↑−ρ↓|, with the PAW one-centre terms)
E sigma→0 (E₀):  -36164.110594 eV

Our DFT code, spin-polarised r²SCAN+U with U in eV of Cu 3.55, polymorph S817, a start without moments: nominal charges (some lines and columns)
Crystal: 14 atoms, lattice volume = 210.979 Å³
SCF iter   1: dr2=4.09e1  M=0.000 μB ∫|m|=0.000 μB
SCF iter   2: dr2=7.23e0  M=0.000 μB ∫|m|=0.000 μB
SCF iter  10: F=-36164.093145 eV  dr2=3.38e-3  M=0.000 μB ∫|m|=0.000 μB
SCF iter  19: F=-36164.110615 eV  dr2=3.47e-7  M=0.000 μB ∫|m|=0.000 μB
SCF converged after 19 iterations
Magnetization: 0.0000 μB (72.0000 up, 72.0000 down)
Absolute magnetization: 0.0000 μB (∫|ρ↑−ρ↓|)
E sigma→0 (E₀):  -36164.110594 eV

Our DFT code, spin-polarised r²SCAN+U with U in eV of Cu 3.55, polymorph S817, seeded moments: last state (some lines and columns)
Crystal: 14 atoms, lattice volume = 210.979 Å³
Starting moments: Σ|m| = 1.08 μB on 2 of 14 sites
SCF iter   1: dr2=6.56e1  M=0.000 μB ∫|m|=0.105 μB
SCF iter   2: dr2=1.15e1  M=0.463 μB ∫|m|=0.648 μB
SCF iter  10: F=-36164.238027 eV  dr2=1.77e-2  M=1.999 μB ∫|m|=2.161 μB
SCF iter  18: F=-36164.260584 eV  dr2=2.05e-6  M=2.000 μB ∫|m|=2.212 μB
SCF converged after 18 iterations
Magnetization: 2.0000 μB (73.0000 up, 71.0000 down)
Absolute magnetization: 2.1804 μB (∫|ρ↑−ρ↓|, with the PAW one-centre terms)
E sigma→0 (E₀):  -36164.260584 eV

Our DFT code, spin-polarised r²SCAN, polymorph S12, seeded moments: parallel (some lines and columns)
Crystal: 56 atoms, lattice volume = 770.872 Å³
Starting moments: Σ|m| = 56 μB on 56 of 56 sites
SCF iter   1: F=-144506.759971 eV  dr2=2.51e2  M=0.000 μB ∫|m|=7.859 μB
SCF iter   2: F=-144626.001381 eV  dr2=6.90e1  M=0.000 μB ∫|m|=6.099 μB
SCF iter  12: F=-144661.956132 eV  dr2=1.57e-4  M=0.000 μB ∫|m|=0.118 μB
SCF iter  23: F=-144661.956498 eV  dr2=1.73e-10  M=0.000 μB ∫|m|=0.000 μB
SCF converged after 23 iterations
Magnetization: 0.0000 μB (288.0000 up, 288.0000 down)
Absolute magnetization: 0.0001 μB (∫|ρ↑−ρ↓|, with the PAW one-centre terms)
E sigma→0 (E₀):  -144661.956498 eV

Our DFT code, spin-polarised r²SCAN, polymorph S12, seeded moments: opposed 1 (some lines and columns)
Crystal: 56 atoms, lattice volume = 770.872 Å³
Starting moments: Σ|m| = 56 μB on 56 of 56 sites
SCF iter   1: F=-144505.955724 eV  dr2=2.50e2  M=0.000 μB ∫|m|=8.929 μB
SCF iter   2: F=-144625.330119 eV  dr2=6.89e1  M=0.000 μB ∫|m|=7.438 μB
SCF iter  13: F=-144661.956319 eV  dr2=3.52e-4  M=0.000 μB ∫|m|=0.040 μB
SCF iter  24: F=-144661.956498 eV  dr2=3.78e-11  M=0.000 μB ∫|m|=0.000 μB
SCF converged after 24 iterations
Magnetization: 0.0000 μB (288.0000 up, 288.0000 down)
Absolute magnetization: 0.0001 μB (∫|ρ↑−ρ↓|, with the PAW one-centre terms)
E sigma→0 (E₀):  -144661.956498 eV

Our DFT code, spin-polarised r²SCAN, polymorph S12, seeded moments: opposed 2 (some lines and columns)
Crystal: 56 atoms, lattice volume = 770.872 Å³
Starting moments: Σ|m| = 56 μB on 56 of 56 sites
SCF iter   1: F=-144505.980669 eV  dr2=2.50e2  M=0.000 μB ∫|m|=8.472 μB
SCF iter   2: F=-144625.416508 eV  dr2=6.89e1  M=0.000 μB ∫|m|=7.016 μB
SCF iter  12: F=-144661.956037 eV  dr2=3.61e-4  M=0.000 μB ∫|m|=0.104 μB
SCF iter  23: F=-144661.956498 eV  dr2=2.26e-10  M=0.000 μB ∫|m|=0.000 μB
SCF converged after 23 iterations
Magnetization: 0.0000 μB (288.0000 up, 288.0000 down)
Absolute magnetization: 0.0001 μB (∫|ρ↑−ρ↓|, with the PAW one-centre terms)
E sigma→0 (E₀):  -144661.956498 eV

Our DFT code, spin-polarised r²SCAN, polymorph S4, seeded moments: parallel (some lines and columns)
Crystal: 56 atoms, lattice volume = 750.137 Å³
Starting moments: Σ|m| = 56 μB on 56 of 56 sites
SCF iter   1: F=-144391.399586 eV  dr2=3.70e2  M=6.000 μB ∫|m|=10.832 μB
SCF iter   2: F=-144601.593315 eV  dr2=1.07e2  M=0.000 μB ∫|m|=6.463 μB
SCF iter  12: F=-144662.033674 eV  dr2=3.50e-4  M=0.000 μB ∫|m|=0.075 μB
SCF iter  23: F=-144662.033975 eV  dr2=2.28e-10  M=0.000 μB ∫|m|=0.000 μB
SCF converged after 23 iterations
Magnetization: 0.0000 μB (288.0000 up, 288.0000 down)
Absolute magnetization: 0.0001 μB (∫|ρ↑−ρ↓|, with the PAW one-centre terms)
E sigma→0 (E₀):  -144662.033975 eV

Our DFT code, spin-polarised r²SCAN, polymorph S4, seeded moments: opposed 1 (some lines and columns)
Crystal: 56 atoms, lattice volume = 750.137 Å³
Starting moments: Σ|m| = 56 μB on 56 of 56 sites
SCF iter   1: F=-144406.502958 eV  dr2=3.53e2  M=-2.391 μB ∫|m|=10.861 μB
SCF iter   2: F=-144595.186945 eV  dr2=1.16e2  M=0.000 μB ∫|m|=7.606 μB
SCF iter  13: F=-144662.033824 eV  dr2=2.09e-4  M=0.000 μB ∫|m|=0.061 μB
SCF iter  25: F=-144662.033975 eV  dr2=5.67e-11  M=0.000 μB ∫|m|=0.000 μB
SCF converged after 25 iterations
Magnetization: 0.0000 μB (288.0000 up, 288.0000 down)
Absolute magnetization: 0.0000 μB (∫|ρ↑−ρ↓|, with the PAW one-centre terms)
E sigma→0 (E₀):  -144662.033975 eV

Our DFT code, spin-polarised r²SCAN, polymorph S4, seeded moments: opposed 2 (some lines and columns)
Crystal: 56 atoms, lattice volume = 750.137 Å³
Starting moments: Σ|m| = 56 μB on 56 of 56 sites
SCF iter   1: F=-144401.078668 eV  dr2=3.59e2  M=0.069 μB ∫|m|=10.709 μB
SCF iter   2: F=-144592.650138 eV  dr2=1.20e2  M=0.000 μB ∫|m|=7.377 μB
SCF iter  13: F=-144662.033811 eV  dr2=2.00e-4  M=0.000 μB ∫|m|=0.067 μB
SCF iter  25: F=-144662.033975 eV  dr2=7.44e-11  M=0.000 μB ∫|m|=0.000 μB
SCF converged after 25 iterations
Magnetization: 0.0000 μB (288.0000 up, 288.0000 down)
Absolute magnetization: 0.0001 μB (∫|ρ↑−ρ↓|, with the PAW one-centre terms)
E sigma→0 (E₀):  -144662.033975 eV

Our DFT code, spin-polarised r²SCAN, polymorph S5, seeded moments: parallel (some lines and columns)
Crystal: 56 atoms, lattice volume = 755.935 Å³
Starting moments: Σ|m| = 56 μB on 56 of 56 sites
SCF iter   1: F=-144432.629393 eV  dr2=3.20e2  M=6.015 μB ∫|m|=10.534 μB
SCF iter   2: F=-144604.424875 eV  dr2=1.02e2  M=0.006 μB ∫|m|=6.450 μB
SCF iter  13: F=-144661.962913 eV  dr2=1.40e-4  M=0.000 μB ∫|m|=0.031 μB
SCF iter  24: F=-144661.962995 eV  dr2=1.02e-10  M=0.000 μB ∫|m|=0.000 μB
SCF converged after 24 iterations
Magnetization: 0.0000 μB (288.0000 up, 288.0000 down)
Absolute magnetization: 0.0001 μB (∫|ρ↑−ρ↓|, with the PAW one-centre terms)
E sigma→0 (E₀):  -144661.962995 eV

Our DFT code, spin-polarised r²SCAN, polymorph S5, seeded moments: opposed 1 (some lines and columns)
Crystal: 56 atoms, lattice volume = 755.935 Å³
Starting moments: Σ|m| = 56 μB on 56 of 56 sites
SCF iter   1: F=-144431.349484 eV  dr2=3.22e2  M=-1.302 μB ∫|m|=10.645 μB
SCF iter   2: F=-144602.350706 eV  dr2=1.04e2  M=0.000 μB ∫|m|=7.528 μB
SCF iter  13: F=-144661.962863 eV  dr2=1.97e-4  M=0.000 μB ∫|m|=0.043 μB
SCF iter  24: F=-144661.962995 eV  dr2=1.20e-10  M=0.000 μB ∫|m|=0.000 μB
SCF converged after 24 iterations
Magnetization: 0.0000 μB (288.0000 up, 288.0000 down)
Absolute magnetization: 0.0001 μB (∫|ρ↑−ρ↓|, with the PAW one-centre terms)
E sigma→0 (E₀):  -144661.962995 eV

Our DFT code, spin-polarised r²SCAN, polymorph S5, seeded moments: opposed 2 (some lines and columns)
Crystal: 56 atoms, lattice volume = 755.935 Å³
Starting moments: Σ|m| = 56 μB on 56 of 56 sites
SCF iter   1: F=-144436.628730 eV  dr2=3.16e2  M=-0.104 μB ∫|m|=10.294 μB
SCF iter   2: F=-144593.795280 eV  dr2=1.18e2  M=0.000 μB ∫|m|=7.400 μB
SCF iter  13: F=-144661.962852 eV  dr2=2.81e-4  M=0.000 μB ∫|m|=0.048 μB
SCF iter  24: F=-144661.962995 eV  dr2=2.35e-10  M=0.000 μB ∫|m|=0.000 μB
SCF converged after 24 iterations
Magnetization: 0.0000 μB (288.0000 up, 288.0000 down)
Absolute magnetization: 0.0001 μB (∫|ρ↑−ρ↓|, with the PAW one-centre terms)
E sigma→0 (E₀):  -144661.962995 eV

Our DFT code, spin-polarised r²SCAN, polymorph S6, seeded moments: parallel (some lines and columns)
Crystal: 56 atoms, lattice volume = 749.588 Å³
Starting moments: Σ|m| = 56 μB on 56 of 56 sites
SCF iter   1: F=-144404.557332 eV  dr2=3.58e2  M=4.433 μB ∫|m|=9.853 μB
SCF iter   2: F=-144571.954117 eV  dr2=1.45e2  M=1.987 μB ∫|m|=7.190 μB
SCF iter  13: F=-144661.915332 eV  dr2=2.91e-3  M=0.000 μB ∫|m|=0.038 μB
SCF iter  24: F=-144661.916805 eV  dr2=7.89e-10  M=0.000 μB ∫|m|=0.000 μB
SCF converged after 24 iterations
Magnetization: 0.0000 μB (288.0000 up, 288.0000 down)
Absolute magnetization: 0.0001 μB (∫|ρ↑−ρ↓|, with the PAW one-centre terms)
E sigma→0 (E₀):  -144661.916805 eV

Our DFT code, spin-polarised r²SCAN, polymorph S6, seeded moments: opposed 1 (some lines and columns)
Crystal: 56 atoms, lattice volume = 749.588 Å³
Starting moments: Σ|m| = 56 μB on 56 of 56 sites
SCF iter   1: F=-144415.281734 eV  dr2=3.46e2  M=-2.015 μB ∫|m|=10.438 μB
SCF iter   2: F=-144592.930558 eV  dr2=1.20e2  M=0.000 μB ∫|m|=7.544 μB
SCF iter  13: F=-144661.916573 eV  dr2=2.63e-4  M=0.000 μB ∫|m|=0.083 μB
SCF iter  24: F=-144661.916805 eV  dr2=1.15e-10  M=0.000 μB ∫|m|=0.000 μB
SCF converged after 24 iterations
Magnetization: 0.0000 μB (288.0000 up, 288.0000 down)
Absolute magnetization: 0.0001 μB (∫|ρ↑−ρ↓|, with the PAW one-centre terms)
E sigma→0 (E₀):  -144661.916805 eV

Our DFT code, spin-polarised r²SCAN, polymorph S6, seeded moments: opposed 2 (some lines and columns)
Crystal: 56 atoms, lattice volume = 749.588 Å³
Starting moments: Σ|m| = 56 μB on 56 of 56 sites
SCF iter   1: F=-144409.789573 eV  dr2=3.52e2  M=2.420 μB ∫|m|=10.548 μB
SCF iter   2: F=-144587.879953 eV  dr2=1.28e2  M=0.000 μB ∫|m|=7.373 μB
SCF iter  13: F=-144661.916594 eV  dr2=2.12e-4  M=0.000 μB ∫|m|=0.083 μB
SCF iter  24: F=-144661.916805 eV  dr2=1.08e-10  M=0.000 μB ∫|m|=0.000 μB
SCF converged after 24 iterations
Magnetization: 0.0000 μB (288.0000 up, 288.0000 down)
Absolute magnetization: 0.0001 μB (∫|ρ↑−ρ↓|, with the PAW one-centre terms)
E sigma→0 (E₀):  -144661.916805 eV

Our DFT code, spin-polarised r²SCAN, polymorph S7, seeded moments: parallel (some lines and columns)
Crystal: 56 atoms, lattice volume = 756.058 Å³
Starting moments: Σ|m| = 56 μB on 56 of 56 sites
SCF iter   1: F=-144410.990154 eV  dr2=3.48e2  M=5.996 μB ∫|m|=10.734 μB
SCF iter   2: F=-144599.321726 eV  dr2=1.11e2  M=0.000 μB ∫|m|=6.477 μB
SCF iter  12: F=-144661.845365 eV  dr2=3.34e-4  M=0.000 μB ∫|m|=0.074 μB
SCF iter  23: F=-144661.845639 eV  dr2=1.74e-10  M=0.000 μB ∫|m|=0.000 μB
SCF converged after 23 iterations
Magnetization: 0.0000 μB (288.0000 up, 288.0000 down)
Absolute magnetization: 0.0001 μB (∫|ρ↑−ρ↓|, with the PAW one-centre terms)
E sigma→0 (E₀):  -144661.845639 eV

Our DFT code, spin-polarised r²SCAN, polymorph S7, seeded moments: opposed 1 (some lines and columns)
Crystal: 56 atoms, lattice volume = 756.058 Å³
Starting moments: Σ|m| = 56 μB on 56 of 56 sites
SCF iter   1: F=-144415.921693 eV  dr2=3.42e2  M=-1.569 μB ∫|m|=10.870 μB
SCF iter   2: F=-144587.374200 eV  dr2=1.29e2  M=0.000 μB ∫|m|=7.642 μB
SCF iter  12: F=-144661.844769 eV  dr2=5.80e-4  M=0.000 μB ∫|m|=0.169 μB
SCF iter  23: F=-144661.845639 eV  dr2=3.21e-10  M=0.000 μB ∫|m|=0.000 μB
SCF converged after 23 iterations
Magnetization: 0.0000 μB (288.0000 up, 288.0000 down)
Absolute magnetization: 0.0001 μB (∫|ρ↑−ρ↓|, with the PAW one-centre terms)
E sigma→0 (E₀):  -144661.845639 eV

Our DFT code, spin-polarised r²SCAN, polymorph S7, seeded moments: opposed 2 (some lines and columns)
Crystal: 56 atoms, lattice volume = 756.058 Å³
Starting moments: Σ|m| = 56 μB on 56 of 56 sites
SCF iter   1: F=-144402.334762 eV  dr2=3.56e2  M=2.827 μB ∫|m|=10.879 μB
SCF iter   2: F=-144590.117867 eV  dr2=1.24e2  M=0.000 μB ∫|m|=7.425 μB
SCF iter  13: F=-144661.845373 eV  dr2=4.75e-4  M=0.000 μB ∫|m|=0.070 μB
SCF iter  24: F=-144661.845639 eV  dr2=1.23e-10  M=0.000 μB ∫|m|=0.000 μB
SCF converged after 24 iterations
Magnetization: 0.0000 μB (288.0000 up, 288.0000 down)
Absolute magnetization: 0.0001 μB (∫|ρ↑−ρ↓|, with the PAW one-centre terms)
E sigma→0 (E₀):  -144661.845639 eV

Our DFT code, spin-polarised r²SCAN, polymorph S8, seeded moments: parallel (some lines and columns)
Crystal: 56 atoms, lattice volume = 747.450 Å³
Starting moments: Σ|m| = 56 μB on 56 of 56 sites
SCF iter   1: F=-144403.338641 eV  dr2=3.61e2  M=4.000 μB ∫|m|=9.722 μB
SCF iter   2: F=-144594.727624 eV  dr2=1.18e2  M=0.000 μB ∫|m|=6.422 μB
SCF iter  12: F=-144661.831790 eV  dr2=3.33e-4  M=0.000 μB ∫|m|=0.075 μB
SCF iter  22: F=-144661.832071 eV  dr2=3.17e-10  M=0.000 μB ∫|m|=0.000 μB
SCF converged after 22 iterations
Magnetization: 0.0000 μB (288.0000 up, 288.0000 down)
Absolute magnetization: 0.0001 μB (∫|ρ↑−ρ↓|, with the PAW one-centre terms)
E sigma→0 (E₀):  -144661.832071 eV

Our DFT code, spin-polarised r²SCAN, polymorph S8, seeded moments: opposed 1 (some lines and columns)
Crystal: 56 atoms, lattice volume = 747.450 Å³
Starting moments: Σ|m| = 56 μB on 56 of 56 sites
SCF iter   1: F=-144384.317972 eV  dr2=3.80e2  M=-1.974 μB ∫|m|=11.081 μB
SCF iter   2: F=-144583.765022 eV  dr2=1.35e2  M=0.000 μB ∫|m|=7.611 μB
SCF iter  13: F=-144661.831793 eV  dr2=6.18e-4  M=0.000 μB ∫|m|=0.054 μB
SCF iter  24: F=-144661.832071 eV  dr2=9.91e-11  M=0.000 μB ∫|m|=0.000 μB
SCF converged after 24 iterations
Magnetization: 0.0000 μB (288.0000 up, 288.0000 down)
Absolute magnetization: 0.0001 μB (∫|ρ↑−ρ↓|, with the PAW one-centre terms)
E sigma→0 (E₀):  -144661.832071 eV

Our DFT code, spin-polarised r²SCAN, polymorph S8, seeded moments: opposed 2 (some lines and columns)
Crystal: 56 atoms, lattice volume = 747.450 Å³
Starting moments: Σ|m| = 56 μB on 56 of 56 sites
SCF iter   1: F=-144389.474496 eV  dr2=3.74e2  M=1.812 μB ∫|m|=10.900 μB
SCF iter   2: F=-144584.650293 eV  dr2=1.34e2  M=0.000 μB ∫|m|=7.440 μB
SCF iter  13: F=-144661.831803 eV  dr2=5.41e-4  M=0.000 μB ∫|m|=0.060 μB
SCF iter  24: F=-144661.832071 eV  dr2=1.02e-10  M=0.000 μB ∫|m|=0.000 μB
SCF converged after 24 iterations
Magnetization: 0.0000 μB (288.0000 up, 288.0000 down)
Absolute magnetization: 0.0001 μB (∫|ρ↑−ρ↓|, with the PAW one-centre terms)
E sigma→0 (E₀):  -144661.832071 eV

Our DFT code, spin-polarised r²SCAN, polymorph S9, seeded moments: parallel (some lines and columns)
Crystal: 56 atoms, lattice volume = 758.743 Å³
Starting moments: Σ|m| = 56 μB on 56 of 56 sites
SCF iter   1: F=-144424.997852 eV  dr2=3.29e2  M=6.591 μB ∫|m|=10.859 μB
SCF iter   2: F=-144595.785412 eV  dr2=1.16e2  M=0.000 μB ∫|m|=6.510 μB
SCF iter  12: F=-144661.694069 eV  dr2=5.04e-4  M=0.000 μB ∫|m|=0.143 μB
SCF iter  22: F=-144661.694690 eV  dr2=1.02e-10  M=0.000 μB ∫|m|=0.000 μB
SCF converged after 22 iterations
Magnetization: 0.0000 μB (288.0000 up, 288.0000 down)
Absolute magnetization: 0.0001 μB (∫|ρ↑−ρ↓|, with the PAW one-centre terms)
E sigma→0 (E₀):  -144661.694690 eV

Our DFT code, spin-polarised r²SCAN, polymorph S9, seeded moments: opposed 1 (some lines and columns)
Crystal: 56 atoms, lattice volume = 758.743 Å³
Starting moments: Σ|m| = 56 μB on 56 of 56 sites
SCF iter   1: F=-144450.471299 eV  dr2=3.03e2  M=1.448 μB ∫|m|=10.466 μB
SCF iter   2: F=-144592.964604 eV  dr2=1.19e2  M=0.000 μB ∫|m|=7.685 μB
SCF iter  12: F=-144661.694121 eV  dr2=4.22e-4  M=0.000 μB ∫|m|=0.135 μB
SCF iter  23: F=-144661.694690 eV  dr2=1.24e-10  M=0.000 μB ∫|m|=0.000 μB
SCF converged after 23 iterations
Magnetization: 0.0000 μB (288.0000 up, 288.0000 down)
Absolute magnetization: 0.0001 μB (∫|ρ↑−ρ↓|, with the PAW one-centre terms)
E sigma→0 (E₀):  -144661.694690 eV

Our DFT code, spin-polarised r²SCAN, polymorph S9, seeded moments: opposed 2 (some lines and columns)
Crystal: 56 atoms, lattice volume = 758.743 Å³
Starting moments: Σ|m| = 56 μB on 56 of 56 sites
SCF iter   1: F=-144457.163491 eV  dr2=2.96e2  M=-0.839 μB ∫|m|=9.908 μB
SCF iter   2: F=-144594.155214 eV  dr2=1.17e2  M=0.000 μB ∫|m|=7.409 μB
SCF iter  12: F=-144661.693389 eV  dr2=3.27e-4  M=0.000 μB ∫|m|=0.125 μB
SCF iter  23: F=-144661.694690 eV  dr2=2.13e-10  M=0.000 μB ∫|m|=0.000 μB
SCF converged after 23 iterations
Magnetization: 0.0000 μB (288.0000 up, 288.0000 down)
Absolute magnetization: 0.0001 μB (∫|ρ↑−ρ↓|, with the PAW one-centre terms)
E sigma→0 (E₀):  -144661.694690 eV
